# A swap for S1: Cs2SrRhCl7

Its self-consistent runs, the preliminary ones and those for corrections included. Energies and band edges depend on the cutoff and k-points, and different programs and functionals share no zero. A gap that is reported also takes in k-points off these meshes
| Program | Functional | Cutoff (eV) | Cell | Å³/atom | k-points | Energy (eV) | Band edges on its mesh (eV) | Pressure (GPa) | Largest force (eV/Å) |
| --- | --- | --- | --- | --- | --- | --- | --- | --- | --- |
| Our DFT code | r2scan+rvv10 | 500 | Cs4Sr2Rh2Cl14 | 29.487 | 9 | −57873.21958 | 3.4886 5.5250 | −0.047 | 0.0153 |
| Our DFT code | r2scan+rvv10 | 500 | Cs4Sr2Rh2Cl14 | 29.376 | 9 | −57873.22114 | 3.5326 5.5557 | −0.000 | 0.0010 |
| Our DFT code | r2scan+rvv10 | 500 | Cs4Sr2Rh2Cl14 | 29.376 | 24 | −57873.22122 | 3.5223 5.5909 | −0.000 | 0.0010 |
| Our DFT code | r2scan+rvv10 | 500 | Sr8Cs16Rh8Cl56 | 29.376 | 4 | −231491.93038 | 3.6643 5.5382 | 0.060 | 0.0123 |
| Our DFT code | r2scan+rvv10 (spin) | 500 | Sr8Cs16Rh8Cl56 | 29.376 | 4 | −231491.93038 | 3.6643 5.5382 | 0.060 | 0.0123 |
| Our DFT code | r2scan+rvv10 | 500 | Cs16Sr8Rh8Cl56 | 29.376 | 4 | −231492.02966 | 3.6054 5.5498 | −0.074 | 0.0167 |
| Our DFT code | r2scan+rvv10 (spin) | 500 | Cs16Sr8Rh8Cl56 | 29.376 | 4 | −231492.02966 | 3.6054 5.5497 | −0.074 | 0.0167 |
| Our DFT code | r2scan+rvv10 | 500 | Sr8Cs16Rh8Cl56 | 29.376 | 4 | −231491.77701 | 3.6805 5.5388 | 0.036 | 0.0114 |
| Our DFT code | r2scan+rvv10 (spin) | 500 | Sr8Cs16Rh8Cl56 | 29.376 | 4 | −231491.77701 | 3.6805 5.5388 | 0.036 | 0.0114 |
| Our DFT code | r2scan+rvv10 | 500 | Cs4Sr2Rh2Cl14 | 29.376 | 16 | −57873.22119 | 3.5326 5.5557 | −0.000 | 0.0010 |
| Our DFT code | r2scan+rvv10 | 500 | Cs4Sr2Rh2Cl14 | 29.376 | 9 | −57873.22114 | 3.5326 5.5557 |  |  |
| Our DFT code | r2scan+rvv10 | 500 | Cs4Sr2Rh2Cl14 | 29.376 | 8 | −57873.22116 | 3.5326 5.5557 | −0.000 | 0.0010 |
| Our DFT code | r2scan+rvv10 | 500 | Cs16Sr8Rh8Cl56 | 29.376 | 6 | −231492.02979 | 3.6054 5.5497 | −0.074 | 0.0167 |
| Our DFT code | r2scan+rvv10 | 500 | Sr8Cs16Rh8Cl56 | 29.376 | 6 | −231491.93051 | 3.6672 5.5382 | 0.060 | 0.0123 |
| Our DFT code | r2scan+rvv10 | 500 | Cs16Sr8Rh8Cl56 | 29.376 | 4 | −231492.88431 | 3.5318 5.5549 | 0.001 | 0.0093 |
| Our DFT code | r2scan+rvv10 | 500 | Cs16Sr8Rh8Cl56 | 29.376 | 6 | −231492.88442 | 3.5318 5.5549 | 0.001 | 0.0092 |
